# A shear to the peak of the stress for F1-1: MgGa2Ge20

Its self-consistent runs, the preliminary ones and those for corrections included. Energies and band edges depend on the cutoff and k-points, and different programs and functionals share no zero
| Program | Functional | Cutoff (eV) | Cell | Å³/atom | k-points | Energy (eV) | Pressure (GPa) | Largest force (eV/Å) |
| --- | --- | --- | --- | --- | --- | --- | --- | --- |
| Our DFT code | r2scan+rvv10 | 500 | Mg1Ga2Ge20 | 22.161 | 14 | −95538.21814 | 0.000 | 0.0037 |
| Our DFT code | r2scan+rvv10 | 500 | Mg1Ga2Ge20 | 22.161 | 24 | −95538.23063 | 0.015 | 0.0088 |
| Our DFT code | r2scan+rvv10 | 500 | Mg1Ga2Ge20 | 22.161 | 78 | −95538.21553 | 0.010 | 0.0006 |
| Our DFT code | r2scan+rvv10 | 500 | Mg1Ga2Ge20 | 22.382 | 78 | −95538.19448 | −0.691 | 0.0004 |
| Our DFT code | r2scan+rvv10 | 500 | Mg1Ga2Ge20 | 22.382 | 78 | −95538.19328 | −0.692 | 0.0005 |
| Our DFT code | r2scan+rvv10 | 500 | Mg1Ga2Ge20 | 22.382 | 78 | −95538.19172 | −0.661 | 0.0011 |
| Our DFT code | r2scan+rvv10 | 500 | Mg1Ga2Ge20 | 22.161 | 78 | −95538.20659 | 0.012 | 0.0004 |
| Our DFT code | r2scan+rvv10 | 500 | Mg1Ga2Ge20 | 22.161 | 78 | −95538.20830 | 0.010 | 0.0004 |
| Our DFT code | r2scan+rvv10 | 500 | Mg1Ga2Ge20 | 22.163 | 78 | −95538.21562 | 0.000 | 0.0020 |
| Our DFT code | r2scan+rvv10 | 500 | Mg1Ga2Ge20 | 22.172 | 78 | −95538.04341 | −0.015 | 0.0016 |
| Our DFT code | r2scan+rvv10 | 500 | Mg1Ga2Ge20 | 22.168 | 78 | −95538.04390 | 0.001 | 0.0008 |
| Our DFT code | r2scan+rvv10 | 500 | Mg1Ga2Ge20 | 22.174 | 78 | −95537.52152 | 0.020 | 0.0004 |
| Our DFT code | r2scan+rvv10 | 500 | Mg1Ga2Ge20 | 22.181 | 78 | −95537.51992 | −0.001 | 0.0005 |
| Our DFT code | r2scan+rvv10 | 500 | Mg1Ga2Ge20 | 22.193 | 78 | −95536.72681 | −0.046 | 0.0042 |
| Our DFT code | r2scan+rvv10 | 500 | Mg1Ga2Ge20 | 22.179 | 78 | −95536.72529 | −0.003 | 0.0079 |
| Our DFT code | r2scan+rvv10 | 500 | Mg1Ga2Ge20 | 22.177 | 78 | −95537.16296 | 0.687 | 0.0025 |
| Our DFT code | r2scan+rvv10 | 500 | Mg1Ga2Ge20 | 22.392 | 78 | −95537.22373 | 0.013 | 0.0090 |
| Our DFT code | r2scan+rvv10 | 500 | Mg1Ga2Ge20 | 22.403 | 78 | −95537.22727 | −0.020 | 0.0058 |
| Our DFT code | r2scan+rvv10 | 500 | Mg1Ga2Ge20 | 22.181 | 78 | −95537.15221 | 0.009 | 0.0111 |
| Our DFT code | r2scan+rvv10 | 500 | Mg1Ga2Ge20 | 22.178 | 78 | −95536.25204 | −0.051 | 0.0054 |
| Our DFT code | r2scan+rvv10 | 500 | Mg1Ga2Ge20 | 22.162 | 78 | −95536.25019 | 0.001 | 0.0091 |
| Our DFT code | r2scan+rvv10 | 500 | Mg1Ga2Ge20 | 22.171 | 78 | −95536.49220 | 0.003 | 0.0081 |
| Our DFT code | r2scan+rvv10 | 500 | Mg1Ga2Ge20 | 22.153 | 78 | −95537.29636 | 0.774 | 0.0043 |
| Our DFT code | r2scan+rvv10 | 500 | Mg1Ga2Ge20 | 22.439 | 78 | −95537.35912 | −0.127 | 0.0102 |
| Our DFT code | r2scan+rvv10 | 500 | Mg1Ga2Ge20 | 22.398 | 78 | −95537.35996 | −0.001 | 0.0024 |
